# The study of a defect for F1-1: K2Rb2AgHgAs6S18

Its self-consistent runs, the preliminary ones and those for corrections included. Energies and band edges depend on the program, functional, cutoff and k-points. A gap that is reported also takes in k-points off these meshes. Identical rows are listed once. VASP's pressures are less well converged than its energies
| Program | Functional | Cutoff (eV) | Cell | Å³/atom | k-points | Energy (eV) | Band edges on its mesh (eV) | Pressure (GPa) | Largest force (eV/Å) |
| --- | --- | --- | --- | --- | --- | --- | --- | --- | --- |
| Our DFT code | r2scan+rvv10 | 500 | Rb4K4Ag2Hg2As12S36 | 26.704 | 6 | −153101.43424 | 4.6014 6.3983 | −0.008 | 0.0639 |
| Our DFT code | r2scan+rvv10 | 500 | Rb4K4Ag2Hg2As12S36 | 26.702 | 6 | −153101.44653 | 4.6052 6.3643 | −0.000 | 0.0114 |
| Our DFT code | r2scan+rvv10 | 500 | Rb4K4Ag2Hg2As12S36 | 26.702 | 19 | −153101.44686 | 4.6073 6.3643 | −0.001 | 0.0117 |
| Our DFT code | r2scan (the frozen core as stored) | 500 | Rb4K4Ag2Hg2As12S36 | 26.702 | 6 | −153156.19147 | 4.6190 6.3923 | 0.664 | 0.0745 |
| Our DFT code | r2scan (the frozen core as stored) | 500 | Rb4K4Ag2Hg2As12S36 | 26.702 | 19 | −153156.19176 | 4.6206 6.3923 | 0.664 | 0.0743 |
| Our DFT code | r2scan (the frozen core as stored) | 500 | Rb4K4Ag2Hg2As12S36 | 26.702 | 19 | −153156.19176 | 4.6206 6.3923 |  |  |
| Our DFT code | hse06 (the frozen core as stored) | 500 | Rb4K4Ag2Hg2As12S36 | 26.702 | 2 | −152856.80000 | 4.2391 6.6522 |  |  |
| Our DFT code | r2scan (the frozen core as stored) | 500 | Rb4K4Ag2Hg2As12S36 | 26.702 | 10 | −153156.19178 | 4.6118 6.3923 | 0.664 | 0.0743 |
| VASP | r2scan | 420 | Rb4K4Ag2Hg2As12S36 | 26.702 | 10 | −712.26702 |  | 0.666 | 0.1712 |
| VASP | r2scan+rvv10 | 420 | Rb4K4Ag2Hg2As12S36 | 26.702 | 10 | −702.05551 |  | 0.045 | 0.1315 |
| Our DFT code | r2scan | 500 | Rb4K4Ag2Hg2As12S36 | 26.702 | 6 | −153156.23942 | 4.6250 6.3979 | 0.694 | 0.0668 |
| Our DFT code | r2scan | 500 | Rb4K4Ag2Hg2As12S36 | 26.702 | 19 | −153156.23971 | 4.6265 6.3979 | 0.694 | 0.0667 |
| Our DFT code | r2scan | 500 | Rb4K4Ag2Hg2As12S36 | 26.702 | 6 | −153156.23942 | 4.6250 6.3979 |  |  |
| Our DFT code | r2scan | 500 | Rb4K4Ag2Hg2As12S36 | 26.702 | 8 | −153156.23980 | 4.6250 6.3979 |  |  |
| VASP | r2scan+rvv10 | 420 | Ag1 | 17.278 | 104 | −21.03347 |  | −1.804 | 0.0000 |
| VASP | r2scan+rvv10 | 420 | As2 | 28.398 | 133 | −29.14226 |  | −0.436 | 0.1242 |
| VASP | r2scan+rvv10 | 420 | Hg1 | 26.759 | 231 | −49.05232 |  | −0.765 | 0.0000 |
| VASP | r2scan+rvv10 | 420 | K1 | 76.265 | 35 | −5.71510 |  | −0.081 | 0.0000 |
| VASP | r2scan+rvv10 (spin) | 420 | O2 | 764.940 | 1 | −11.34130 |  | −0.025 | 1.5171 |
| VASP | r2scan+rvv10 | 420 | Rb1 | 94.471 | 35 | −13.64191 |  | −0.075 | 0.0000 |
| Our DFT code | r2scan+rvv10 (spin) | 500 | As8S12 | 26.136 | 9 | −49772.73036 | 3.9053 6.2760 | −0.854 | 0.0660 |
| Our DFT code | r2scan+rvv10 | 500 | As8S12 | 23.552 | 8 | −49772.93358 | 5.2396 7.3600 | −0.013 | 0.0282 |
| Our DFT code | r2scan+rvv10 | 500 | As8S12 | 23.547 | 8 | −49772.93479 | 5.2402 7.3762 | 0.004 | 0.0041 |
| Our DFT code | r2scan+rvv10 | 500 | As8S12 | 23.547 | 30 | −49772.93044 | 5.2316 7.3270 | 0.011 | 0.0062 |
| Our DFT code | r2scan+rvv10 (spin) | 500 | Hg3S3 | 25.115 | 13 | −44191.03670 | 7.5723 9.4064 | −1.171 | 0.0329 |
| Our DFT code | r2scan+rvv10 | 500 | Hg3S3 | 23.851 | 12 | −44191.06662 | 8.4240 10.0872 | 0.015 | 0.0065 |
| Our DFT code | r2scan+rvv10 | 500 | Hg3S3 | 23.851 | 40 | −44191.06873 | 8.4235 10.0868 | −0.005 | 0.0063 |
| Our DFT code | r2scan+rvv10 (spin) | 500 | Rb2As2S6 | 28.614 | 16 | −21717.43166 | 3.9660 6.1146 | −0.667 | 0.1189 |
| Our DFT code | r2scan+rvv10 | 500 | Rb2As2S6 | 27.480 | 11 | −21717.47346 | 4.2506 6.4231 | −0.021 | 0.0359 |
| Our DFT code | r2scan+rvv10 | 500 | Rb2As2S6 | 27.480 | 52 | −21717.47422 | 4.2830 6.4729 | −0.022 | 0.0369 |
| Our DFT code | r2scan+rvv10 (spin) | 500 | K8S4O16 | 15.361 | 10 | −25063.60594 | 3.2975 9.4851 | −1.001 | 0.1052 |
| Our DFT code | r2scan+rvv10 | 500 | K8S4O16 | 14.919 | 8 | −25063.65003 | 3.5447 9.9124 | 0.049 | 0.0257 |
| Our DFT code | r2scan+rvv10 | 500 | K8S4O16 | 14.919 | 24 | −25063.65001 | 3.5447 9.9124 | 0.050 | 0.0258 |
| Our DFT code | r2scan+rvv10 (spin) | 500 | Rb8Ag4As12S24 | 28.082 | 6 | −136734.71010 | 4.5827 6.6700 | −0.999 | 0.1036 |
| Our DFT code | r2scan+rvv10 | 500 | Rb8Ag4As12S24 | 26.319 | 4 | −136735.03106 | 5.2585 7.3506 | −0.009 | 0.0188 |
| Our DFT code | r2scan+rvv10 | 500 | Rb8Ag4As12S24 | 26.319 | 14 | −136735.02908 | 5.2643 7.3125 | −0.008 | 0.0185 |

Its other runs
| Program | Run | Functional | Cutoff or basis | Atoms | k-mesh | Charge | Energy (eV) | Levels round the gap (eV) |
| --- | --- | --- | --- | --- | --- | --- | --- | --- |
| VASP | supercell | pbesol | 300 eV | 120 | one point |  | −513.57000 | 1.574 1.666 3.147 3.354 |
| VASP | supercell | pbesol | 300 eV | 120 | one point |  | −515.60767 | 1.528 1.620 3.125 3.311 |
| VASP | supercell | pbesol | 300 eV | 120 | one point |  | −515.61980 | 1.521 1.622 3.123 3.313 |
| VASP | supercell | pbesol | 300 eV | 120 | one point |  | −515.17715 | 1.542 1.632 3.111 3.309 |
| VASP | supercell | pbesol | 300 eV | 120 | one point | +2 | −518.82096 | 1.385 1.469 1.577 3.179 |
| VASP | supercell | pbesol | 300 eV | 120 | one point | +2 | −518.82045 | 1.384 1.470 1.576 3.178 |
| VASP | supercell | pbesol | 300 eV | 120 | one point | +2 | −518.60425 | 1.528 1.597 2.679 3.152 |
| VASP | supercell | pbesol | 300 eV | 120 | one point | -2 | −509.62898 | 1.555 2.894 3.222 3.267 |
| VASP | supercell | pbesol | 300 eV | 120 | one point | -2 | −509.62901 | 1.552 2.899 3.221 3.268 |
| VASP | supercell | pbesol | 300 eV | 120 | one point | -2 | −509.62695 | 1.550 2.901 3.220 3.270 |
| VASP | supercell | pbesol | 300 eV | 120 | one point | -2 | −509.62685 | 1.552 2.902 3.223 3.271 |
| VASP | supercell | pbesol | 300 eV | 120 | one point | -2 | −509.62903 | 1.554 2.893 3.220 3.267 |
| VASP | supercell | pbesol | 300 eV | 120 | one point |  | −515.60615 | 1.546 1.663 3.122 3.308 |
| VASP | supercell | pbesol | 300 eV | 120 | one point | -1 | −512.57624 | 1.582 2.983 3.239 3.295; 1.473 1.583 3.060 3.282 |
| VASP | supercell | pbesol | 300 eV | 120 | one point | -1 | −512.57376 | 1.590 2.987 3.235 3.295; 1.485 1.592 3.065 3.279 |
| VASP | supercell | pbesol | 300 eV | 120 | one point | +1 | −517.24614 | 1.452 1.554 3.154 3.309; 1.414 1.486 1.611 3.156 |
| VASP | supercell | pbesol | 300 eV | 120 | one point | +1 | −517.26149 | 1.514 1.603 3.125 3.308; 1.427 1.542 1.690 3.127 |
| VASP | supercell | pbesol | 300 eV | 120 | one point | +1 | −517.24500 | 1.456 1.554 3.153 3.308; 1.418 1.491 1.609 3.155 |
| VASP | supercell | r2scan+rvv10 | 420 eV | 120 | one point |  | −1404.16241 | 1.350 1.441 3.248 3.427 |
| VASP | supercell | r2scan+rvv10 | 420 eV | 120 | one point |  | −1403.34652 | 1.313 1.404 3.203 3.373 |
| VASP | supercell | r2scan+rvv10 | 420 eV | 120 | one point | +2 | −1405.76985 | 1.347 1.381 2.687 3.239 |
| VASP | supercell | r2scan+rvv10 | 420 eV | 120 | one point | +1 | −1404.67846 | 1.267 1.357 3.217 3.370; 1.254 1.313 1.499 3.220 |
| VASP | supercell | pbesol | 300 eV | 120 | one point |  | −513.56743 | 1.572 1.663 3.150 3.359 |
